# A set of vacancies for S1: RbYbAu3

Its self-consistent runs, the preliminary ones and those for corrections included. Energies and band edges depend on the cutoff and k-points, and different programs and functionals share no zero
| Program | Functional | Cutoff (eV) | Cell | Å³/atom | k-points | Energy (eV) | Pressure (GPa) | Largest force (eV/Å) |
| --- | --- | --- | --- | --- | --- | --- | --- | --- |
| Our DFT code | r2scan+rvv10 | 500 | Rb2Yb2Au6 | 25.519 | 12 | −113127.57867 | −0.230 | 0.0246 |
| Our DFT code | r2scan+rvv10 | 500 | Rb2Yb2Au6 | 25.342 | 36 | −113127.60247 | −0.014 | 0.0093 |
| Our DFT code | r2scan+rvv10 | 500 | Rb2Yb2Au6 | 25.342 | 80 | −113127.60184 | −0.007 | 0.0286 |
| Our DFT code | r2scan+rvv10 | 500 | Rb11Yb12Au36 | 25.772 | 7 | −675488.19512 | −0.091 | 0.0066 |
| Our DFT code | r2scan+rvv10 | 500 | Rb2Yb2Au6 | 25.342 | 115 | −113127.60164 | 0.001 | 0.0242 |
| Our DFT code | r2scan+rvv10 | 500 | Rb2Yb2Au6 | 25.342 | 42 | −113127.60523 |  |  |
| Our DFT code | r2scan+rvv10 | 500 | Rb2Yb2Au6 | 25.342 | 26 | −113127.57140 | 0.045 | 0.0483 |
| Our DFT code | r2scan+rvv10 | 500 | Rb11Yb12Au36 | 25.772 | 24 | −675488.40531 | −0.131 | 0.0241 |
| Our DFT code | r2scan+rvv10 | 500 | Rb12Yb12Au36 | 25.342 | 7 | −678765.43741 | 0.089 | 0.0152 |
| Our DFT code | r2scan+rvv10 | 500 | Rb12Yb12Au36 | 25.342 | 24 | −678765.61109 | 0.040 | 0.0368 |
| Our DFT code | r2scan+rvv10 | 500 | Rb12Yb11Au36 | 25.772 | 7 | −664959.36604 | −0.363 | 0.0101 |
| Our DFT code | r2scan+rvv10 | 500 | Rb12Yb11Au36 | 25.772 | 24 | −664959.64941 | −0.381 | 0.0255 |
| Our DFT code | r2scan+rvv10 | 500 | Rb12Yb12Au36 | 25.342 | 7 | −678765.43790 | 0.092 | 0.0142 |
| Our DFT code | r2scan+rvv10 | 500 | Rb12Yb12Au36 | 25.342 | 24 | −678765.61155 | 0.043 | 0.0275 |
| Our DFT code | r2scan+rvv10 | 500 | Rb12Yb12Au35 | 25.772 | 10 | −665603.77054 | −0.157 | 0.0069 |
| Our DFT code | r2scan+rvv10 | 500 | Rb12Yb12Au35 | 25.772 | 7 | −665603.64416 | −0.136 | 0.0168 |
| Our DFT code | r2scan+rvv10 | 500 | Rb12Yb12Au35 | 25.772 | 36 | −665603.93574 | −0.199 | 0.0380 |
| Our DFT code | r2scan+rvv10 | 500 | Rb12Yb12Au35 | 25.772 | 24 | −665603.80465 | −0.168 | 0.0493 |
| Our DFT code | r2scan+rvv10 | 500 | Rb12Yb12Au36 | 25.342 | 10 | −678765.43825 | 0.089 | 0.0037 |
| Our DFT code | r2scan+rvv10 | 500 | Rb12Yb12Au36 | 25.342 | 36 | −678765.61193 | 0.041 | 0.0265 |
